# The study of self-trapping for KRb2Ca5AuF14: KRb3Ca6Au2F18

Its other runs
| Program | Run | Functional | Cutoff or basis | Atoms | k-mesh | Energy (eV) | Levels round the gap (eV) |
| --- | --- | --- | --- | --- | --- | --- | --- |
| VASP | supercell | pbesol | 300 eV | 69 | one point | −360.44976 | −0.657 −0.642 3.384 3.721 |
| VASP | supercell | r2scan+rvv10 | 420 eV | 69 | one point | −714.31447 | −1.165 −1.149 3.338 3.669 |
| VASP | supercell distorted for a carrier | pbesol | 300 eV | 69 | one point | −357.85554 | 1.206 3.183 3.511 3.805 |
| VASP | supercell distorted for a carrier | pbesol | 300 eV | 69 | one point | −358.41830 | 0.905 2.710 3.405 3.635 |
| VASP | supercell distorted for a carrier | pbesol | 300 eV | 69 | one point | −358.20787 | 1.137 3.071 3.413 3.674 |
| VASP | supercell distorted for a carrier | pbesol | 300 eV | 69 | one point | −358.22486 | 1.103 3.057 3.426 3.686 |
| VASP | supercell distorted for a carrier | pbesol | 300 eV | 69 | one point | −358.22952 | −0.020 1.530 3.208 3.538 |
| VASP | supercell distorted for a carrier | pbesol | 300 eV | 69 | one point | −358.45561 | −0.021 1.057 3.291 3.562 |
| VASP | supercell distorted for a carrier | r2scan+rvv10 | 420 eV | 69 | one point | −711.83701 | 0.674 2.629 3.364 3.620 |
| VASP | supercell distorted for a carrier | r2scan+rvv10 | 420 eV | 69 | one point | −712.09133 | 0.512 2.350 3.311 3.535 |
| VASP | supercell distorted for a carrier | r2scan+rvv10 | 420 eV | 69 | one point | −712.09099 | 0.568 2.375 3.382 3.636 |
| VASP | supercell | pbesol | 300 eV | 69 | one point | −360.44704 | −0.663 −0.647 3.377 3.712 |
| VASP | supercell | pbesol | 300 eV | 69 | one point | −360.44806 | −0.658 −0.644 3.374 3.708 |
| VASP | supercell | pbesol | 300 eV | 69 | one point | −360.44883 | −0.660 −0.644 3.381 3.716 |
